# A swap for F1-1: Ca3Sc2Cr2S3F18

Its self-consistent runs, the preliminary ones and those for corrections included. Energies and band edges depend on the cutoff and k-points, and different programs and functionals share no zero. A gap that is reported also takes in k-points off these meshes
| Program | Functional | Cutoff (eV) | Cell | Å³/atom | k-points | Energy (eV) | Band edges on its mesh (eV) | Pressure (GPa) | Largest force (eV/Å) |
| --- | --- | --- | --- | --- | --- | --- | --- | --- | --- |
| Our DFT code | r2scan+rvv10 (spin) | 500 | Ca6Sc4Cr4S6F36 | 14.462 | 8 | −67669.73590 | 4.5106 7.0208 | 0.098 | 0.1012 |
| Our DFT code | r2scan+rvv10 (spin) | 500 | Ca6Sc4Cr4S6F36 | 14.490 | 8 | −67669.74039 | 4.4796 7.0287 | −0.000 | 0.0085 |
| Our DFT code | r2scan+rvv10 (spin) | 500 | Ca6Sc4Cr4S6F36 | 14.490 | 28 | −67669.74055 | 4.4779 7.0288 | −0.000 | 0.0085 |
| Our DFT code | r2scan+rvv10 (spin) | 500 | Ca12Sc8Cr8S12F72 | 14.490 | 3 | −135339.47678 | 4.4921 7.0087 | −0.077 | 0.0201 |
| Our DFT code | r2scan+rvv10 (spin) | 500 | Ca12Sc8Cr8S12F72 | 14.490 | 3 | −135339.47678 | 4.4922 7.0088 | −0.077 | 0.0201 |
| Our DFT code | r2scan+rvv10 (spin) | 500 | Ca12Sc8Cr8S12F72 | 14.490 | 3 | −135339.46729 | 4.4926 6.8838 | −0.072 | 0.0730 |
| Our DFT code | r2scan+rvv10 (spin) | 500 | Ca12Sc8Cr8S12F72 | 14.490 | 3 | −135339.29110 | 4.4999 6.9244 | −0.106 | 0.0190 |
| Our DFT code | r2scan+rvv10 (spin) | 500 | Ca12Sc8Cr8S12F72 | 14.490 | 3 | −135339.29110 | 4.5000 6.9244 | −0.106 | 0.0190 |
| Our DFT code | r2scan+rvv10 (spin) | 500 | Ca12Sc8Cr8S12F72 | 14.490 | 3 | −135339.28474 | 4.5000 6.8299 | −0.103 | 0.0671 |
| Our DFT code | r2scan+rvv10 (spin) | 500 | Ca12Sc8Cr8S12F72 | 14.490 | 3 | −135339.27699 | 4.5018 6.8912 | −0.106 | 0.0061 |
| Our DFT code | r2scan+rvv10 (spin) | 500 | Ca12Sc8Cr8S12F72 | 14.490 | 3 | −135339.26963 | 4.5019 6.7586 | −0.103 | 0.0647 |
| Our DFT code | r2scan+rvv10 (spin) | 500 | Ca6Sc4Cr4S6F36 | 14.490 | 14 | −67669.74062 | 4.4745 7.0311 | −0.000 | 0.0085 |
| Our DFT code | r2scan+rvv10 (spin) | 500 | Ca6Sc4Cr4S6F36 | 14.490 | 28 | −67669.74055 | 4.4779 7.0288 |  |  |
| Our DFT code | r2scan+rvv10 (spin) | 500 | Ca6Sc4Cr4S6F36 | 14.490 | 6 | −67669.74015 | 4.4797 7.0287 | −0.000 | 0.0090 |
| Our DFT code | r2scan+rvv10 (spin) | 500 | Ca12Sc8Cr8S12F72 | 14.490 | 7 | −135339.47774 | 4.4881 7.0122 | −0.076 | 0.0200 |
| Our DFT code | r2scan+rvv10 (spin) | 500 | Ca12Sc8Cr8S12F72 | 14.490 | 3 | −135339.47993 | 4.4834 7.0260 | 0.009 | 0.0216 |
